# HSE06 under pressure for F1-1: KRb4Mg9Au4H27

Its self-consistent runs, the preliminary ones and those for corrections included. Energies and band edges depend on the cutoff and k-points, and different programs and functionals share no zero. A gap that is reported also takes in k-points off these meshes
| Program | Functional | Cutoff (eV) | Cell | Å³/atom | k-points | Energy (eV) | Band edges on its mesh (eV) | Pressure (GPa) | Largest force (eV/Å) |
| --- | --- | --- | --- | --- | --- | --- | --- | --- | --- |
| Our DFT code | r2scan+rvv10 | 500 | Rb4K1Mg9Au4H27 | 14.770 | 36 | −85063.40584 | 3.5875 6.0805 | 0.015 | 0.0008 |
| Our DFT code | r2scan+rvv10 | 500 | Rb4K1Mg9Au4H27 | 14.918 | 36 | −85063.39100 | 3.5178 6.0237 | −0.309 | 0.0012 |
| Our DFT code | r2scan+rvv10 | 500 | Rb4K1Mg9Au4H27 | 14.918 | 36 | −85063.39927 | 3.5070 5.9874 | −0.172 | 0.0017 |
| Our DFT code | r2scan+rvv10 | 500 | Rb4K1Mg9Au4H27 | 14.918 | 36 | −85063.39885 | 3.5164 6.0029 | −0.214 | 0.0011 |
| Our DFT code | r2scan+rvv10 | 500 | Rb4K1Mg9Au4H27 | 14.770 | 36 | −85063.40057 | 3.5849 6.1026 | 0.017 | 0.0020 |
| Our DFT code | r2scan+rvv10 | 500 | Rb4K1Mg9Au4H27 | 14.770 | 36 | −85063.40000 | 3.5919 6.0829 | 0.014 | 0.0004 |
| Our DFT code | r2scan+rvv10 | 500 | Rb4K1Mg9Au4H27 | 14.770 | 36 | −85063.40341 | 3.5825 6.0827 | 0.011 | 0.0009 |
| Our DFT code | r2scan+rvv10 | 500 | Rb4K1Mg9Au4H27 | 14.477 | 36 | −85063.38590 | 3.7420 6.2528 | 0.487 | 0.0009 |
| Our DFT code | r2scan+rvv10 | 500 | Rb4K1Mg9Au4H27 | 15.068 | 36 | −85063.38817 | 3.4363 5.9129 | −0.421 | 0.0017 |
| Our DFT code | hse06 | 500 | Rb4K1Mg9Au4H27 | 14.770 | 6 | −84981.95992 | 3.2209 6.3057 |  |  |
| Our DFT code | r2scan+rvv10 | 500 | Rb4K1Mg9Au4H27 | 14.477 | 10 | −85063.38641 | 3.7355 6.2923 |  |  |
| Our DFT code | r2scan+rvv10 | 500 | Rb4K1Mg9Au4H27 | 14.770 | 10 | −85063.40626 | 3.5790 6.1159 |  |  |
| Our DFT code | r2scan+rvv10 | 500 | Rb4K1Mg9Au4H27 | 15.068 | 10 | −85063.38847 | 3.4263 5.9446 |  |  |
| Our DFT code | hse06 | 500 | Rb4K1Mg9Au4H27 | 14.477 | 6 | −84981.85660 | 3.3862 6.4720 |  |  |
| Our DFT code | hse06 | 500 | Rb4K1Mg9Au4H27 | 14.770 | 6 | −84981.95670 | 3.2331 6.3031 |  |  |
| Our DFT code | hse06 | 500 | Rb4K1Mg9Au4H27 | 15.068 | 6 | −84982.01877 | 3.0835 6.1383 |  |  |
